# Phonons of BaAu2F8 in DFT: Ba2AuF7

Calculated with VASP (r²SCAN+rVV10) and phonopy.

## The displacements

| Run | Atom | Displacement (Å) | Energy above the undisplaced cell (meV) | Restoring force over displacement (eV/Å²) | Electronic steps |
| --- | --- | --- | --- | --- | --- |
| 1 | F 1 | 0.0000 −0.0160 −0.0120 | 0.98 | 4.992 | 10 |
| 2 | F 1 | −0.0000 0.0160 −0.0120 | 0.57 | 2.736 | 9 |
| 3 | F 1 | 0.0160 −0.0000 −0.0120 | 3.63 | 17.798 | 10 |
| 4 | F 17 | 0.0000 −0.0160 −0.0120 | 1.40 | 7.091 | 10 |
| 5 | F 17 | −0.0000 0.0160 −0.0120 | 3.91 | 19.309 | 9 |
| 6 | F 17 | 0.0160 −0.0000 −0.0120 | 1.35 | 6.632 | 10 |
| 7 | F 25 | 0.0000 −0.0160 −0.0120 | 4.02 | 20.163 | 10 |
| 8 | F 25 | −0.0000 0.0160 −0.0120 | 1.67 | 8.372 | 10 |
| 9 | F 25 | 0.0160 −0.0000 −0.0120 | 0.39 | 2.324 | 10 |
| 10 | F 41 | 0.0000 −0.0160 −0.0120 | 3.69 | 18.012 | 10 |
| 11 | F 41 | −0.0000 0.0160 −0.0120 | 1.70 | 8.399 | 10 |
| 12 | F 41 | 0.0160 −0.0000 −0.0120 | 0.39 | 2.283 | 9 |
| 13 | Ba 65 | 0.0000 −0.0160 −0.0120 | 0.99 | 4.906 | 9 |
| 14 | Ba 69 | 0.0000 −0.0160 −0.0120 | 1.40 | 6.944 | 10 |
| 15 | Au 73 | 0.0000 −0.0160 −0.0120 | 5.76 | 28.523 | 10 |
| 16 | Au 73 | −0.0000 0.0160 −0.0120 | 8.92 | 44.355 | 10 |
| 17 | Au 73 | 0.0160 −0.0000 −0.0120 | 10.03 | 49.714 | 10 |
| 18 | F 1 | −0.0000 0.0160 0.0120 | 1.02 | 4.962 | 9 |
| 19 | F 1 | 0.0000 −0.0160 0.0120 | 0.54 | 2.720 | 10 |
| 20 | F 1 | −0.0160 0.0000 0.0120 | 3.87 | 19.659 | 10 |
| 21 | F 17 | −0.0000 0.0160 0.0120 | 1.47 | 7.232 | 10 |
| 22 | F 17 | 0.0000 −0.0160 0.0120 | 3.48 | 17.571 | 10 |
| 23 | F 17 | −0.0160 0.0000 0.0120 | 1.31 | 6.610 | 10 |
| 24 | F 25 | −0.0000 0.0160 0.0120 | 4.42 | 21.964 | 10 |
| 25 | F 25 | 0.0000 −0.0160 0.0120 | 1.66 | 8.181 | 10 |
| 26 | F 25 | −0.0160 0.0000 0.0120 | 0.58 | 2.366 | 10 |
| 27 | F 41 | −0.0000 0.0160 0.0120 | 3.91 | 19.932 | 9 |
| 28 | F 41 | 0.0000 −0.0160 0.0120 | 1.64 | 8.234 | 10 |
| 29 | F 41 | −0.0160 0.0000 0.0120 | 0.55 | 2.309 | 10 |
| 30 | Ba 65 | −0.0000 0.0160 0.0120 | 0.98 | 4.824 | 10 |
| 31 | Ba 69 | −0.0000 0.0160 0.0120 | 1.41 | 6.980 | 9 |
| 32 | Au 73 | −0.0000 0.0160 0.0120 | 5.66 | 28.448 | 10 |
| 33 | Au 73 | 0.0000 −0.0160 0.0120 | 8.85 | 44.417 | 10 |
| 34 | Au 73 | −0.0160 0.0000 0.0120 | 9.88 | 49.729 | 10 |

## The run that the report quotes

```
DAV:   4    -0.137461936137E+04   -0.18905E-02   -0.31185E-02  1896   0.780E-01    0.487E-01
DAV:   5    -0.137461870361E+04    0.65776E-03   -0.30868E-03  1800   0.365E-01    0.184E-01
DAV:   6    -0.137461883475E+04   -0.13114E-03   -0.20637E-03  1888   0.181E-01    0.835E-02
DAV:   7    -0.137461878910E+04    0.45649E-04   -0.36046E-04  1752   0.771E-02    0.320E-02
DAV:   8    -0.137461880908E+04   -0.19980E-04   -0.33363E-05  1552   0.231E-02    0.195E-02
DAV:   9    -0.137461881188E+04   -0.27985E-05   -0.19897E-06   736   0.105E-02    0.145E-02
DAV:  10    -0.137461881249E+04   -0.61041E-06   -0.11211E-06   688   0.619E-03
   1 F= -.13746188E+04 E0= -.13746188E+04  d E =-.480558E-23
```

```
  FREE ENERGIE OF THE ION-ELECTRON SYSTEM (eV)
  ---------------------------------------------------
  free  energy   TOTEN  =     -1374.61881249 eV

  energy  without entropy=    -1374.61881249  energy(sigma->0) =    -1374.61881249
 POSITION                                       TOTAL-FORCE (eV/Angst)
 -----------------------------------------------------------------------------------
      8.21169     -2.46976    -12.54734        -0.001545      0.001449     -0.000861
      8.21169      7.23063    -12.54734        -0.000690     -0.002200     -0.000191
      3.36150     -7.31995     -8.89435         0.007412     -0.000889     -0.002418
      3.36150      2.38044     -8.89435         0.001406     -0.001785     -0.000709
      2.38044     -3.36150     -5.71758         0.001120      0.000886     -0.001046
      2.38044     -3.36150    -13.02355        -0.001344     -0.000158      0.001119
      7.23063      1.48870    -16.67654        -0.083893     -0.107899      0.077711
      7.23063      1.48870     -9.37057        -0.000854      0.000322     -0.000673
      7.31995      3.36150    -13.02356        -0.000148     -0.000203     -0.001122
      7.31995     -6.33890    -13.02356        -0.003472     -0.003976     -0.000420
      2.46976     -1.48870     -9.37058         0.001426     -0.001790      0.000260
      2.46976      8.21169     -9.37058         0.002669      0.004255      0.001562
      1.48870      2.46976    -12.54734         0.007366     -0.000040     -0.002794
      1.48870      2.46976     -5.24137         0.002741      0.000332      0.001648
      6.33890     -2.38044    -16.20032        -0.001224      0.002378     -0.000855
      6.33890     -2.38044     -8.89435        -0.002240     -0.000576     -0.000271
      7.57883      5.25311    -14.87266        -0.005233     -0.010042      0.003912
      7.57883     -4.44728    -14.87266         0.001023     -0.002993      0.001512
      2.72863      0.40292    -11.21968         0.002874     -0.003782      0.002829
      2.72863      0.40292     -3.91371         0.002014     -0.003089      0.003210
      0.40292     -2.72863     -3.39226        -0.003276      0.000933     -0.002768
      0.40292     -2.72863    -10.69822        -0.001181     -0.004129     -0.001808
      5.25311      2.12156    -14.35121        -0.004735      0.003009     -0.009286
      5.25311      2.12156     -7.04524        -0.007131     -0.000333     -0.003841
      5.87608      5.81976    -12.46342         0.001908     -0.004684     -0.006491
      5.87608     -3.88064    -12.46342         0.001116     -0.002502     -0.003518
      1.02588      0.96956     -8.81044         0.005329     -0.004031     -0.000540
      1.02588      0.96956     -1.50447         0.003469     -0.001931     -0.004118
      0.96956     -1.02588     -5.80150        -0.002192     -0.002656      0.003766
      0.96956     -1.02588    -13.10747        -0.000702     -0.004446      0.002333
      5.81976     -5.87608     -9.45449        -0.394018      0.097492      0.135856
      5.81976      3.82432     -9.45449        -0.001780     -0.003154      0.003031
      8.73083      1.02588    -20.41344         0.000088      0.001098     -0.000362
      8.73083      1.02588    -13.10747        -0.000728      0.004320      0.002121
      3.88064      5.87608     -9.45449         0.004334      0.002742      0.004410
      3.88064     -3.82432     -9.45449         0.009050     -0.001013      0.006663
      3.82432      3.88064    -12.46342        -0.000249      0.005777     -0.007801
      3.82432     -5.81976    -12.46342        -0.002996      0.002377     -0.001355
      8.67451     -0.96956    -16.11640        -0.004227      0.004238     -0.003026
      8.67451     -0.96956     -8.81043        -0.003588      0.000955     -0.003335
      1.71903      4.63971    -10.65705         0.010785      0.005154      0.003286
      1.71903     -5.06068    -10.65705         0.006162     -0.000985      0.001797
      6.56923     -0.21048    -14.31004         0.006057      0.001769      0.001270
      6.56923     -0.21048     -7.00407         0.004496     -0.003838      0.000238
      9.48991      3.13117    -14.91384        -0.003050     -0.005137      0.002150
      9.48991     -6.56923    -14.91384         0.003567     -0.007287     -0.005397
      4.63971     -1.71903    -11.26085        -0.001687     -0.005815     -0.000727
      4.63971      7.98136    -11.26085        -0.000232     -0.005138     -0.001206
      0.21048      6.56923     -7.60787        -0.001118      0.005962     -0.001215
      0.21048     -3.13117     -7.60787         0.000114      0.007363     -0.004092
      5.06068      1.71903    -11.26085         0.003448      0.005165     -0.001475
      5.06068     -7.98136    -11.26085         0.004686      0.007683      0.004138
      7.98136     -4.63971    -10.65705        -0.092326     -0.103019      0.079987
      7.98136      5.06068    -10.65705        -0.005497      0.000621      0.001046
      3.13117      0.21048    -14.31004        -0.004544      0.001266      0.000409
      3.13117      0.21048     -7.00407        -0.005751      0.000036      0.002172
      2.12156     -5.25311     -7.56670         0.001911      0.004768      0.001887
      2.12156      4.44728     -7.56670        -0.000251      0.006170      0.004923
      6.97176     -0.40292    -18.52565        -0.002963      0.004484      0.005128
      6.97176     -0.40292    -11.21968        -0.000718      0.005506      0.002937
      9.29748      2.72863    -18.00418        -0.305492      0.071956      0.129951
      9.29748      2.72863    -10.69822         0.005041      0.000974     -0.003952
      4.44728     -2.12156    -14.35120         0.005085      0.001680     -0.003818
      4.44728     -2.12156     -7.04523         0.005309     -0.001656     -0.003960
      0.00000     -4.85020     -5.47948        -0.013161     -0.016764      0.026463
     -0.00000      4.85020     -5.47948         0.001853      0.000374     -0.001525
      4.85020      0.00000    -16.43843        -0.008727     -0.014313      0.001648
      4.85020     -0.00000     -9.13246        -0.000619      0.002568      0.000123
     -0.00000      0.00000    -10.95895        -0.000316      0.023819     -0.000480
      0.00000      0.00000     -3.65298        -0.000405     -0.002919      0.001108
      4.85020      4.85020     -7.30597         0.000414     -0.000821     -0.002200
      4.85020     -4.85020     -7.30597        -0.015429      0.014143      0.027292
      7.54706      3.28071    -17.32528         0.896208      0.035742     -0.456522
      7.56304      3.28071    -10.03134        -0.003671     -0.000541      0.005342
      2.71284     -1.56948    -13.68433        -0.004230     -0.000390      0.004482
      2.71284     -1.56948     -6.37836        -0.004423     -0.000467      0.004061
      1.56948     -6.98755     -8.23358        -0.009153     -0.000680      0.000729
      1.56948      2.71284     -8.23358        -0.005437     -0.004062     -0.012288
      6.41968      7.56304    -11.88656         0.001228     -0.000971     -0.003480
      6.41968     -2.13736    -11.88656         0.004351     -0.004616     -0.004066
      2.13736      6.41968    -10.03134        -0.002228     -0.007685      0.000081
      2.13736     -3.28071    -10.03134        -0.004903      0.004335      0.001847
      6.98755      1.56948    -13.68433         0.008890     -0.004622      0.012109
      6.98755     -8.13091    -13.68433         0.010759      0.007228      0.008729
      8.13091     -2.71284     -8.23358         0.006036      0.007234     -0.007847
      8.13091     -2.71284    -15.53955         0.001250     -0.000936     -0.001681
      3.28071      2.13736    -11.88656        -0.009602      0.000998     -0.003027
      3.28071      2.13736     -4.58059        -0.009614      0.001406     -0.008707
 -----------------------------------------------------------------------------------
    total drift:                                0.000031     -0.000341     -0.000268
```

## Frequencies at the wave vectors that the supercell holds, in THz

(0.000, 0.500, 0.500): 0.83 0.97 0.97 1.25 1.43 1.43 1.51 1.65 1.74 1.74 1.82 1.95 2.11 2.11 2.14 2.58 2.58 2.66 3.20 3.36 3.58 3.58 3.90 3.90 3.97 4.15 4.31 4.74 4.74 5.01 6.13 6.28 6.28 6.68 6.68 6.68 6.98 7.06 7.47 7.47 7.52 7.64 7.78 7.82 7.84 7.84 8.14 8.14 8.54 8.58 16.55 16.67 16.67 16.71 17.20 17.20 17.24 17.50 17.73 17.73 17.75 18.01 18.40 18.40 18.98 19.50

(0.500, −0.250, −0.250): 0.89 0.94 1.00 1.03 1.37 1.46 1.49 1.51 1.67 1.71 1.96 2.04 2.15 2.24 2.41 2.54 2.59 2.76 3.02 3.34 3.40 3.53 3.85 3.85 3.89 3.90 4.26 4.59 4.75 5.08 6.33 6.41 6.59 6.63 6.74 6.75 6.81 6.86 7.34 7.44 7.56 7.60 7.81 7.83 7.91 7.93 8.24 8.29 8.35 8.58 16.59 16.60 16.61 16.78 17.32 17.36 17.43 17.47 17.65 17.68 17.76 17.96 18.45 18.56 18.64 19.19
